# Phonons of F1-1 in DFT: Mg5Zn8Sn5O4F28

Calculated with VASP (r²SCAN+rVV10) and phonopy.

## The displacements

| Run | Atom | Displacement (Å) | Energy above the undisplaced cell (meV) | Restoring force over displacement (eV/Å²) | Electronic steps |
| --- | --- | --- | --- | --- | --- |
| 1 | O 1 | 0.0097 −0.0175 0.0000 | 2.54 | 13.447 | 19 |
| 2 | O 1 | 0.0014 0.0109 −0.0167 | 2.56 | 12.297 | 20 |
| 3 | O 1 | 0.0106 0.0056 0.0160 | 1.89 | 11.495 | 49 |
| 4 | O 3 | 0.0097 −0.0175 0.0000 | 2.45 | 12.633 | 40 |
| 5 | O 3 | 0.0014 0.0109 −0.0167 | 2.27 | 11.172 | 17 |
| 6 | O 3 | 0.0106 0.0056 0.0160 | 1.78 | 9.503 | 16 |
| 7 | O 5 | 0.0097 −0.0175 0.0000 | 2.32 | 9.507 | 16 |
| 8 | O 5 | 0.0014 0.0109 −0.0167 | 1.76 | 10.590 | 14 |
| 9 | O 5 | 0.0106 0.0056 0.0160 | 1.25 | 5.116 | 17 |
| 10 | O 7 | 0.0097 −0.0175 0.0000 | 1.60 | 8.908 | 23 |
| 11 | O 7 | 0.0014 0.0109 −0.0167 | 1.91 | 9.094 | 40 |
| 12 | O 7 | 0.0106 0.0056 0.0160 | 2.78 | 13.584 | 19 |
| 13 | F 9 | 0.0097 −0.0175 0.0000 | 2.78 | 12.676 | 17 |
| 14 | F 9 | 0.0014 0.0109 −0.0167 | 0.84 | 4.001 | 14 |
| 15 | F 9 | 0.0106 0.0056 0.0160 | 1.03 | 5.589 | 17 |
| 16 | F 11 | 0.0097 −0.0175 0.0000 | 1.58 | 7.706 | 19 |
| 17 | F 11 | 0.0014 0.0109 −0.0167 | 2.14 | 10.620 | 55 |
| 18 | F 11 | 0.0106 0.0056 0.0160 | 1.76 | 8.111 | 21 |
| 19 | F 13 | 0.0097 −0.0175 0.0000 | 0.55 | 2.957 | 18 |
| 20 | F 13 | 0.0014 0.0109 −0.0167 | 0.10 | 3.880 | 34 |
| 21 | F 13 | 0.0106 0.0056 0.0160 | 1.90 | 10.153 | 21 |
| 22 | F 15 | 0.0097 −0.0175 0.0000 | 0.90 | 4.573 | 21 |
| 23 | F 15 | 0.0014 0.0109 −0.0167 | 0.92 | 4.537 | 17 |
| 24 | F 15 | 0.0106 0.0056 0.0160 | 1.44 | 7.423 | 16 |
| 25 | F 17 | 0.0097 −0.0175 0.0000 | 2.08 | 10.340 | 26 |
| 26 | F 17 | 0.0014 0.0109 −0.0167 | 1.79 | 8.542 | 16 |
| 27 | F 17 | 0.0106 0.0056 0.0160 | 1.08 | 5.539 | 17 |
| 28 | F 19 | 0.0097 −0.0175 0.0000 | 1.85 | 8.260 | 16 |
| 29 | F 19 | 0.0014 0.0109 −0.0167 | 1.81 | 10.138 | 18 |
| 30 | F 19 | 0.0106 0.0056 0.0160 | 1.17 | 5.805 | 14 |
| 31 | F 21 | 0.0097 −0.0175 0.0000 | 1.27 | 6.004 | 16 |
| 32 | F 21 | 0.0014 0.0109 −0.0167 | 0.96 | 4.595 | 16 |
| 33 | F 21 | 0.0106 0.0056 0.0160 | 1.47 | 8.218 | 16 |
| 34 | F 23 | 0.0097 −0.0175 0.0000 | 1.49 | 8.278 | 17 |
| 35 | F 23 | 0.0014 0.0109 −0.0167 | 2.58 | 11.897 | 16 |
| 36 | F 23 | 0.0106 0.0056 0.0160 | 1.08 | 5.782 | 18 |
| 37 | F 25 | 0.0097 −0.0175 0.0000 | 1.55 | 7.088 | 17 |
| 38 | F 25 | 0.0014 0.0109 −0.0167 | 1.46 | 7.417 | 17 |
| 39 | F 25 | 0.0106 0.0056 0.0160 | 0.53 | 2.633 | 18 |
| 40 | F 27 | 0.0097 −0.0175 0.0000 | −0.47 | 5.361 | 74 |
| 41 | F 27 | 0.0014 0.0109 −0.0167 | 1.75 | 8.771 | 16 |
| 42 | F 27 | 0.0106 0.0056 0.0160 | 1.48 | 7.357 | 17 |
| 43 | F 29 | 0.0097 −0.0175 0.0000 | 1.22 | 6.245 | 19 |
| 44 | F 29 | 0.0014 0.0109 −0.0167 | 0.95 | 4.609 | 18 |
| 45 | F 29 | 0.0106 0.0056 0.0160 | 1.39 | 6.734 | 19 |
| 46 | F 31 | 0.0097 −0.0175 0.0000 | 1.24 | 6.157 | 15 |
| 47 | F 31 | 0.0014 0.0109 −0.0167 | 0.53 | 2.628 | 40 |
| 48 | F 31 | 0.0106 0.0056 0.0160 | 1.02 | 5.137 | 19 |
| 49 | F 33 | 0.0097 −0.0175 0.0000 | 2.48 | 13.110 | 17 |
| 50 | F 33 | 0.0014 0.0109 −0.0167 | 1.71 | 7.657 | 17 |
| 51 | F 33 | 0.0106 0.0056 0.0160 | 1.40 | 7.613 | 13 |
| 52 | F 35 | 0.0097 −0.0175 0.0000 | 1.29 | 6.058 | 15 |
| 53 | F 35 | 0.0014 0.0109 −0.0167 | 2.06 | 11.326 | 13 |
| 54 | F 35 | 0.0106 0.0056 0.0160 | 1.28 | 6.482 | 15 |
| 55 | F 37 | 0.0097 −0.0175 0.0000 | 2.20 | 10.758 | 17 |
| 56 | F 37 | 0.0014 0.0109 −0.0167 | 1.63 | 8.491 | 18 |
| 57 | F 37 | 0.0106 0.0056 0.0160 | 1.04 | 5.073 | 15 |
| 58 | F 39 | 0.0097 −0.0175 0.0000 | 1.38 | 6.764 | 19 |
| 59 | F 39 | 0.0014 0.0109 −0.0167 | 0.99 | 5.080 | 17 |
| 60 | F 39 | 0.0106 0.0056 0.0160 | 0.77 | 4.367 | 50 |
| 61 | F 41 | 0.0097 −0.0175 0.0000 | 1.37 | 6.223 | 17 |
| 62 | F 41 | 0.0014 0.0109 −0.0167 | 0.48 | 3.163 | 71 |
| 63 | F 41 | 0.0106 0.0056 0.0160 | 0.83 | 4.081 | 15 |
| 64 | F 43 | 0.0097 −0.0175 0.0000 | 1.18 | 5.814 | 17 |
| 65 | F 43 | 0.0014 0.0109 −0.0167 | 1.36 | 7.244 | 40 |
| 66 | F 43 | 0.0106 0.0056 0.0160 | 2.06 | 9.205 | 17 |
| 67 | F 45 | 0.0097 −0.0175 0.0000 | 0.90 | 4.148 | 14 |
| 68 | F 45 | 0.0014 0.0109 −0.0167 | 1.01 | 5.766 | 16 |
| 69 | F 45 | 0.0106 0.0056 0.0160 | 2.69 | 12.800 | 18 |
| 70 | F 47 | 0.0097 −0.0175 0.0000 | 0.81 | 3.856 | 19 |
| 71 | F 47 | 0.0014 0.0109 −0.0167 | 0.74 | 3.841 | 17 |
| 72 | F 47 | 0.0106 0.0056 0.0160 | 1.57 | 7.019 | 14 |
| 73 | F 49 | 0.0097 −0.0175 0.0000 | 0.74 | 3.636 | 20 |
| 74 | F 49 | 0.0014 0.0109 −0.0167 | 1.15 | 5.261 | 14 |
| 75 | F 49 | 0.0106 0.0056 0.0160 | 1.34 | 6.270 | 15 |
| 76 | F 51 | 0.0097 −0.0175 0.0000 | 0.86 | 3.757 | 20 |
| 77 | F 51 | 0.0014 0.0109 −0.0167 | 0.67 | 3.424 | 17 |
| 78 | F 51 | 0.0106 0.0056 0.0160 | 0.24 | 4.882 | 42 |
| 79 | F 53 | 0.0097 −0.0175 0.0000 | 1.24 | 5.784 | 15 |
| 80 | F 53 | 0.0014 0.0109 −0.0167 | 2.19 | 10.433 | 17 |
| 81 | F 53 | 0.0106 0.0056 0.0160 | 1.18 | 5.518 | 18 |
| 82 | F 55 | 0.0097 −0.0175 0.0000 | 2.06 | 10.428 | 13 |
| 83 | F 55 | 0.0014 0.0109 −0.0167 | 1.13 | 6.043 | 17 |
| 84 | F 55 | 0.0106 0.0056 0.0160 | 0.73 | 3.311 | 16 |
| 85 | F 57 | 0.0097 −0.0175 0.0000 | 0.57 | 2.682 | 14 |
| 86 | F 57 | 0.0014 0.0109 −0.0167 | 0.76 | 4.917 | 17 |
| 87 | F 57 | 0.0106 0.0056 0.0160 | 1.60 | 7.104 | 16 |
| 88 | F 59 | 0.0097 −0.0175 0.0000 | 1.40 | 7.462 | 16 |
| 89 | F 59 | 0.0014 0.0109 −0.0167 | 2.19 | 10.225 | 18 |
| 90 | F 59 | 0.0106 0.0056 0.0160 | 1.31 | 6.777 | 20 |
| 91 | F 61 | 0.0097 −0.0175 0.0000 | 0.91 | 5.821 | 25 |
| 92 | F 61 | 0.0014 0.0109 −0.0167 | 0.77 | 2.888 | 18 |
| 93 | F 61 | 0.0106 0.0056 0.0160 | 1.62 | 7.543 | 14 |
| 94 | F 63 | 0.0097 −0.0175 0.0000 | 0.95 | 5.045 | 17 |
| 95 | F 63 | 0.0014 0.0109 −0.0167 | 0.98 | 4.336 | 17 |
| 96 | F 63 | 0.0106 0.0056 0.0160 | 1.65 | 8.385 | 16 |
| 97 | Mg 65 | 0.0097 −0.0175 0.0000 | 2.40 | 12.010 | 17 |
| 98 | Mg 65 | 0.0014 0.0109 −0.0167 | 2.45 | 12.464 | 13 |
| 99 | Mg 65 | 0.0106 0.0056 0.0160 | 2.57 | 12.921 | 17 |
| 100 | Mg 67 | 0.0097 −0.0175 0.0000 | 2.58 | 12.669 | 20 |
| 101 | Mg 67 | 0.0014 0.0109 −0.0167 | 2.51 | 12.564 | 14 |
| 102 | Mg 67 | 0.0106 0.0056 0.0160 | 2.76 | 13.708 | 15 |
| 103 | Mg 69 | 0.0097 −0.0175 0.0000 | 2.41 | 12.863 | 35 |
| 104 | Mg 69 | 0.0014 0.0109 −0.0167 | 2.07 | 10.431 | 18 |
| 105 | Mg 69 | 0.0106 0.0056 0.0160 | 2.82 | 13.941 | 19 |
| 106 | Mg 71 | 0.0097 −0.0175 0.0000 | 1.99 | 9.901 | 40 |
| 107 | Mg 71 | 0.0014 0.0109 −0.0167 | 1.89 | 9.122 | 15 |
| 108 | Mg 71 | 0.0106 0.0056 0.0160 | 2.37 | 11.702 | 18 |
| 109 | Mg 73 | 0.0097 −0.0175 0.0000 | 2.44 | 12.071 | 18 |
| 111 | Mg 73 | 0.0106 0.0056 0.0160 | 2.67 | 13.355 | 18 |
| 112 | Zn 75 | 0.0097 −0.0175 0.0000 | 2.42 | 11.535 | 17 |
| 113 | Zn 75 | 0.0014 0.0109 −0.0167 | 2.53 | 13.993 | 19 |
| 114 | Zn 75 | 0.0106 0.0056 0.0160 | 2.38 | 10.015 | 17 |
| 115 | Zn 77 | 0.0097 −0.0175 0.0000 | 2.26 | 11.050 | 14 |
| 116 | Zn 77 | 0.0014 0.0109 −0.0167 | 2.48 | 13.208 | 17 |
| 117 | Zn 77 | 0.0106 0.0056 0.0160 | 1.92 | 8.756 | 21 |
| 118 | Zn 79 | 0.0097 −0.0175 0.0000 | 1.95 | 9.743 | 17 |
| 119 | Zn 79 | 0.0014 0.0109 −0.0167 | 2.22 | 10.678 | 18 |
| 120 | Zn 79 | 0.0106 0.0056 0.0160 | 1.82 | 9.600 | 16 |
| 121 | Zn 81 | 0.0097 −0.0175 0.0000 | 2.51 | 12.964 | 14 |
| 122 | Zn 81 | 0.0014 0.0109 −0.0167 | 1.99 | 9.856 | 40 |
| 123 | Zn 81 | 0.0106 0.0056 0.0160 | 2.26 | 10.691 | 18 |
| 124 | Zn 83 | 0.0097 −0.0175 0.0000 | 2.00 | 10.418 | 17 |
| 125 | Zn 83 | 0.0014 0.0109 −0.0167 | 1.86 | 8.140 | 16 |
| 126 | Zn 83 | 0.0106 0.0056 0.0160 | 1.68 | 9.617 | 23 |
| 127 | Zn 85 | 0.0097 −0.0175 0.0000 | 1.51 | 6.656 | 16 |
| 128 | Zn 85 | 0.0014 0.0109 −0.0167 | 1.22 | 5.946 | 17 |
| 129 | Zn 85 | 0.0106 0.0056 0.0160 | 2.01 | 9.929 | 20 |
| 130 | Zn 87 | 0.0097 −0.0175 0.0000 | 1.94 | 9.251 | 52 |
| 131 | Zn 87 | 0.0014 0.0109 −0.0167 | 1.47 | 7.728 | 15 |
| 132 | Zn 87 | 0.0106 0.0056 0.0160 | 2.55 | 11.031 | 19 |
| 133 | Zn 89 | 0.0097 −0.0175 0.0000 | 1.61 | 8.738 | 21 |
| 134 | Zn 89 | 0.0014 0.0109 −0.0167 | 2.18 | 10.365 | 13 |
| 135 | Zn 89 | 0.0106 0.0056 0.0160 | 1.82 | 8.534 | 19 |
| 136 | Sn 91 | 0.0097 −0.0175 0.0000 | 1.71 | 8.729 | 19 |
| 137 | Sn 91 | 0.0014 0.0109 −0.0167 | 2.28 | 10.556 | 17 |
| 138 | Sn 91 | 0.0106 0.0056 0.0160 | 1.65 | 7.475 | 21 |
| 139 | Sn 93 | 0.0097 −0.0175 0.0000 | 2.26 | 11.614 | 20 |
| 140 | Sn 93 | 0.0014 0.0109 −0.0167 | 1.39 | 7.091 | 23 |
| 141 | Sn 93 | 0.0106 0.0056 0.0160 | 1.93 | 9.921 | 14 |
| 142 | Sn 95 | 0.0097 −0.0175 0.0000 | 2.68 | 13.718 | 15 |
| 143 | Sn 95 | 0.0014 0.0109 −0.0167 | 1.92 | 9.340 | 19 |
| 144 | Sn 95 | 0.0106 0.0056 0.0160 | 0.60 | 6.063 | 25 |
| 145 | Sn 97 | 0.0097 −0.0175 0.0000 | 2.25 | 10.066 | 31 |
| 146 | Sn 97 | 0.0014 0.0109 −0.0167 | 1.21 | 7.412 | 20 |
| 147 | Sn 97 | 0.0106 0.0056 0.0160 | 2.12 | 9.017 | 22 |
| 148 | Sn 99 | 0.0097 −0.0175 0.0000 | 2.80 | 13.722 | 18 |
| 149 | Sn 99 | 0.0014 0.0109 −0.0167 | 2.12 | 8.851 | 15 |
| 150 | Sn 99 | 0.0106 0.0056 0.0160 | 1.77 | 11.152 | 15 |
| 151 | O 1 | −0.0097 0.0175 −0.0000 | 2.83 | 13.174 | 16 |
| 152 | O 1 | −0.0014 −0.0109 0.0167 | 2.35 | 12.021 | 39 |
| 153 | O 1 | −0.0106 −0.0056 −0.0160 | 2.72 | 12.239 | 56 |
| 154 | O 3 | −0.0097 0.0175 −0.0000 | 2.45 | 13.007 | 75 |
| 155 | O 3 | −0.0014 −0.0109 0.0167 | 2.23 | 11.268 | 25 |
| 156 | O 3 | −0.0106 −0.0056 −0.0160 | 2.17 | 10.026 | 20 |
| 157 | O 5 | −0.0097 0.0175 −0.0000 | 1.52 | 9.559 | 14 |
| 158 | O 5 | −0.0014 −0.0109 0.0167 | 2.54 | 10.879 | 16 |
| 159 | O 5 | −0.0106 −0.0056 −0.0160 | 0.79 | 5.078 | 22 |
| 160 | O 7 | −0.0097 0.0175 −0.0000 | 2.03 | 8.972 | 15 |
| 161 | O 7 | −0.0014 −0.0109 0.0167 | 1.73 | 8.880 | 40 |
| 162 | O 7 | −0.0106 −0.0056 −0.0160 | 2.59 | 13.213 | 15 |
| 163 | F 9 | −0.0097 0.0175 −0.0000 | 2.34 | 12.966 | 13 |
| 164 | F 9 | −0.0014 −0.0109 0.0167 | 0.82 | 4.189 | 20 |
| 165 | F 9 | −0.0106 −0.0056 −0.0160 | 1.20 | 5.550 | 15 |
| 166 | F 11 | −0.0097 0.0175 −0.0000 | 1.57 | 7.915 | 18 |
| 167 | F 11 | −0.0014 −0.0109 0.0167 | 2.29 | 11.041 | 15 |
| 168 | F 11 | −0.0106 −0.0056 −0.0160 | 1.51 | 8.176 | 15 |
| 169 | F 13 | −0.0097 0.0175 −0.0000 | 0.68 | 3.027 | 21 |
| 170 | F 13 | −0.0014 −0.0109 0.0167 | 0.78 | 3.875 | 18 |
| 171 | F 13 | −0.0106 −0.0056 −0.0160 | 2.37 | 10.931 | 42 |
| 172 | F 15 | −0.0097 0.0175 −0.0000 | 0.85 | 4.631 | 17 |
| 173 | F 15 | −0.0014 −0.0109 0.0167 | 0.91 | 4.411 | 19 |
| 174 | F 15 | −0.0106 −0.0056 −0.0160 | 1.48 | 7.083 | 16 |
| 175 | F 17 | −0.0097 0.0175 −0.0000 | 2.05 | 10.228 | 19 |
| 176 | F 17 | −0.0014 −0.0109 0.0167 | 1.66 | 8.470 | 26 |
| 177 | F 17 | −0.0106 −0.0056 −0.0160 | 1.20 | 5.651 | 17 |
| 178 | F 19 | −0.0097 0.0175 −0.0000 | 1.49 | 8.187 | 19 |
| 179 | F 19 | −0.0014 −0.0109 0.0167 | 2.28 | 10.231 | 19 |
| 180 | F 19 | −0.0106 −0.0056 −0.0160 | 1.07 | 5.647 | 17 |
| 181 | F 21 | −0.0097 0.0175 −0.0000 | 1.16 | 5.932 | 16 |
| 182 | F 21 | −0.0014 −0.0109 0.0167 | 0.83 | 4.548 | 19 |
| 183 | F 21 | −0.0106 −0.0056 −0.0160 | 1.76 | 7.867 | 19 |
| 184 | F 23 | −0.0097 0.0175 −0.0000 | 1.80 | 8.188 | 16 |
| 185 | F 23 | −0.0014 −0.0109 0.0167 | 2.17 | 11.747 | 17 |
| 186 | F 23 | −0.0106 −0.0056 −0.0160 | 1.33 | 5.992 | 14 |
| 187 | F 25 | −0.0097 0.0175 −0.0000 | 1.42 | 7.620 | 18 |
| 188 | F 25 | −0.0014 −0.0109 0.0167 | 1.50 | 7.087 | 38 |
| 189 | F 25 | −0.0106 −0.0056 −0.0160 | 0.56 | 2.640 | 17 |
| 190 | F 27 | −0.0097 0.0175 −0.0000 | 1.14 | 5.399 | 40 |
| 191 | F 27 | −0.0014 −0.0109 0.0167 | 1.80 | 8.833 | 20 |
| 192 | F 27 | −0.0106 −0.0056 −0.0160 | 1.54 | 7.723 | 15 |
| 193 | F 29 | −0.0097 0.0175 −0.0000 | 1.31 | 6.290 | 17 |
| 194 | F 29 | −0.0014 −0.0109 0.0167 | 0.93 | 4.676 | 17 |
| 195 | F 29 | −0.0106 −0.0056 −0.0160 | 1.34 | 6.958 | 16 |
| 196 | F 31 | −0.0097 0.0175 −0.0000 | 1.25 | 6.229 | 17 |
| 197 | F 31 | −0.0014 −0.0109 0.0167 | 0.57 | 2.686 | 40 |
| 198 | F 31 | −0.0106 −0.0056 −0.0160 | 1.04 | 5.016 | 21 |
| 199 | F 33 | −0.0097 0.0175 −0.0000 | 2.72 | 12.876 | 17 |
| 200 | F 33 | −0.0014 −0.0109 0.0167 | 1.32 | 7.369 | 14 |
| 201 | F 33 | −0.0106 −0.0056 −0.0160 | 1.69 | 7.778 | 16 |
| 202 | F 35 | −0.0097 0.0175 −0.0000 | 1.15 | 6.123 | 18 |
| 203 | F 35 | −0.0014 −0.0109 0.0167 | 2.40 | 10.989 | 17 |
| 204 | F 35 | −0.0106 −0.0056 −0.0160 | 1.26 | 6.260 | 16 |
| 205 | F 37 | −0.0097 0.0175 −0.0000 | 2.15 | 10.874 | 16 |
| 206 | F 37 | −0.0014 −0.0109 0.0167 | 1.65 | 8.553 | 27 |
| 207 | F 37 | −0.0106 −0.0056 −0.0160 | 1.01 | 5.028 | 20 |
| 208 | F 39 | −0.0097 0.0175 −0.0000 | 1.22 | 7.202 | 50 |
| 209 | F 39 | −0.0014 −0.0109 0.0167 | 1.01 | 5.153 | 14 |
| 210 | F 39 | −0.0106 −0.0056 −0.0160 | 0.93 | 4.583 | 40 |
| 211 | F 41 | −0.0097 0.0175 −0.0000 | 1.09 | 6.002 | 14 |
| 212 | F 41 | −0.0014 −0.0109 0.0167 | 0.53 | 3.100 | 40 |
| 213 | F 41 | −0.0106 −0.0056 −0.0160 | 0.78 | 4.096 | 14 |
| 214 | F 43 | −0.0097 0.0175 −0.0000 | 1.14 | 5.785 | 21 |
| 215 | F 43 | −0.0014 −0.0109 0.0167 | 1.56 | 7.264 | 40 |
| 216 | F 43 | −0.0106 −0.0056 −0.0160 | 1.70 | 9.626 | 17 |
| 217 | F 45 | −0.0097 0.0175 −0.0000 | 0.80 | 4.218 | 19 |
| 218 | F 45 | −0.0014 −0.0109 0.0167 | 1.31 | 5.651 | 17 |
| 219 | F 45 | −0.0106 −0.0056 −0.0160 | 2.40 | 12.388 | 20 |
| 220 | F 47 | −0.0097 0.0175 −0.0000 | 0.76 | 3.757 | 18 |
| 221 | F 47 | −0.0014 −0.0109 0.0167 | 0.83 | 3.820 | 19 |
| 222 | F 47 | −0.0106 −0.0056 −0.0160 | 1.20 | 6.864 | 16 |
| 223 | F 49 | −0.0097 0.0175 −0.0000 | 0.74 | 3.594 | 19 |
| 224 | F 49 | −0.0014 −0.0109 0.0167 | 0.96 | 5.479 | 16 |
| 225 | F 49 | −0.0106 −0.0056 −0.0160 | 1.05 | 5.951 | 14 |
| 226 | F 51 | −0.0097 0.0175 −0.0000 | 0.68 | 3.977 | 36 |
| 227 | F 51 | −0.0014 −0.0109 0.0167 | 0.73 | 3.520 | 14 |
| 228 | F 51 | −0.0106 −0.0056 −0.0160 | 1.18 | 4.644 | 40 |
| 229 | F 53 | −0.0097 0.0175 −0.0000 | 1.16 | 6.047 | 26 |
| 230 | F 53 | −0.0014 −0.0109 0.0167 | 1.86 | 10.396 | 34 |
| 231 | F 53 | −0.0106 −0.0056 −0.0160 | 0.98 | 5.201 | 17 |
| 232 | F 55 | −0.0097 0.0175 −0.0000 | 2.09 | 10.237 | 14 |
| 233 | F 55 | −0.0014 −0.0109 0.0167 | 1.14 | 5.690 | 13 |
| 234 | F 55 | −0.0106 −0.0056 −0.0160 | 0.64 | 3.373 | 13 |
| 235 | F 57 | −0.0097 0.0175 −0.0000 | 0.51 | 2.689 | 20 |
| 236 | F 57 | −0.0014 −0.0109 0.0167 | 1.17 | 4.696 | 17 |
| 237 | F 57 | −0.0106 −0.0056 −0.0160 | 1.28 | 7.309 | 44 |
| 238 | F 59 | −0.0097 0.0175 −0.0000 | 1.56 | 7.341 | 20 |
| 239 | F 59 | −0.0014 −0.0109 0.0167 | 1.82 | 9.875 | 15 |
| 240 | F 59 | −0.0106 −0.0056 −0.0160 | 1.45 | 6.781 | 17 |
| 241 | F 61 | −0.0097 0.0175 −0.0000 | 1.43 | 5.524 | 14 |
| 242 | F 61 | −0.0014 −0.0109 0.0167 | 0.40 | 2.822 | 16 |
| 243 | F 61 | −0.0106 −0.0056 −0.0160 | 1.44 | 8.104 | 15 |
| 244 | F 63 | −0.0097 0.0175 −0.0000 | 1.09 | 5.107 | 16 |
| 245 | F 63 | −0.0014 −0.0109 0.0167 | 0.76 | 4.267 | 17 |
| 246 | F 63 | −0.0106 −0.0056 −0.0160 | 1.82 | 8.839 | 17 |
| 247 | Mg 65 | −0.0097 0.0175 −0.0000 | 2.44 | 12.040 | 15 |
| 248 | Mg 65 | −0.0014 −0.0109 0.0167 | 2.54 | 12.471 | 17 |
| 249 | Mg 65 | −0.0106 −0.0056 −0.0160 | 2.55 | 12.517 | 19 |
| 250 | Mg 67 | −0.0097 0.0175 −0.0000 | 2.55 | 12.748 | 17 |
| 251 | Mg 67 | −0.0014 −0.0109 0.0167 | 2.52 | 12.472 | 20 |
| 252 | Mg 67 | −0.0106 −0.0056 −0.0160 | 2.74 | 13.641 | 17 |
| 253 | Mg 69 | −0.0097 0.0175 −0.0000 | 2.58 | 12.814 | 21 |
| 254 | Mg 69 | −0.0014 −0.0109 0.0167 | 2.16 | 10.556 | 18 |
| 255 | Mg 69 | −0.0106 −0.0056 −0.0160 | 2.75 | 14.026 | 14 |
| 256 | Mg 71 | −0.0097 0.0175 −0.0000 | 2.41 | 9.835 | 122 |
| 257 | Mg 71 | −0.0014 −0.0109 0.0167 | 1.83 | 9.399 | 16 |
| 258 | Mg 71 | −0.0106 −0.0056 −0.0160 | 2.32 | 11.564 | 18 |
| 259 | Mg 73 | −0.0097 0.0175 −0.0000 | 2.42 | 12.119 | 16 |
| 260 | Mg 73 | −0.0014 −0.0109 0.0167 | 2.71 | 13.393 | 23 |
| 261 | Mg 73 | −0.0106 −0.0056 −0.0160 | 2.73 | 13.478 | 32 |
| 262 | Zn 75 | −0.0097 0.0175 −0.0000 | 2.28 | 11.887 | 34 |
| 263 | Zn 75 | −0.0014 −0.0109 0.0167 | 2.99 | 13.633 | 17 |
| 264 | Zn 75 | −0.0106 −0.0056 −0.0160 | 1.95 | 11.160 | 29 |
| 265 | Zn 77 | −0.0097 0.0175 −0.0000 | 2.28 | 11.627 | 21 |
| 266 | Zn 77 | −0.0014 −0.0109 0.0167 | 2.65 | 12.283 | 15 |
| 267 | Zn 77 | −0.0106 −0.0056 −0.0160 | 1.70 | 9.238 | 15 |
| 268 | Zn 79 | −0.0097 0.0175 −0.0000 | 2.01 | 10.213 | 13 |
| 269 | Zn 79 | −0.0014 −0.0109 0.0167 | 2.12 | 10.687 | 17 |
| 270 | Zn 79 | −0.0106 −0.0056 −0.0160 | 2.07 | 9.739 | 18 |
| 271 | Zn 81 | −0.0097 0.0175 −0.0000 | 2.78 | 13.850 | 18 |
| 272 | Zn 81 | −0.0014 −0.0109 0.0167 | 1.90 | 9.199 | 40 |
| 273 | Zn 81 | −0.0106 −0.0056 −0.0160 | 2.14 | 10.694 | 18 |
| 274 | Zn 83 | −0.0097 0.0175 −0.0000 | 2.25 | 10.837 | 15 |
| 275 | Zn 83 | −0.0014 −0.0109 0.0167 | 1.61 | 9.049 | 15 |
| 276 | Zn 83 | −0.0106 −0.0056 −0.0160 | 2.17 | 9.052 | 15 |
| 277 | Zn 85 | −0.0097 0.0175 −0.0000 | 1.32 | 7.694 | 17 |
| 278 | Zn 85 | −0.0014 −0.0109 0.0167 | 1.29 | 6.233 | 31 |
| 279 | Zn 85 | −0.0106 −0.0056 −0.0160 | 1.85 | 8.983 | 15 |
| 280 | Zn 87 | −0.0097 0.0175 −0.0000 | 1.84 | 9.097 | 18 |
| 281 | Zn 87 | −0.0014 −0.0109 0.0167 | 1.63 | 7.782 | 19 |
| 282 | Zn 87 | −0.0106 −0.0056 −0.0160 | 2.08 | 11.377 | 29 |
| 283 | Zn 89 | −0.0097 0.0175 −0.0000 | 1.79 | 8.617 | 18 |
| 284 | Zn 89 | −0.0014 −0.0109 0.0167 | 2.01 | 10.652 | 18 |
| 285 | Zn 89 | −0.0106 −0.0056 −0.0160 | 1.55 | 8.045 | 17 |
| 286 | Sn 91 | −0.0097 0.0175 −0.0000 | 1.68 | 8.284 | 14 |
| 287 | Sn 91 | −0.0014 −0.0109 0.0167 | 2.06 | 11.093 | 18 |
| 288 | Sn 91 | −0.0106 −0.0056 −0.0160 | 0.31 | 7.738 | 32 |
| 289 | Sn 93 | −0.0097 0.0175 −0.0000 | 2.32 | 11.039 | 17 |
| 290 | Sn 93 | −0.0014 −0.0109 0.0167 | 1.51 | 7.395 | 15 |
| 291 | Sn 93 | −0.0106 −0.0056 −0.0160 | 1.87 | 9.399 | 20 |
| 292 | Sn 95 | −0.0097 0.0175 −0.0000 | 2.88 | 14.407 | 16 |
| 293 | Sn 95 | −0.0014 −0.0109 0.0167 | 1.77 | 8.911 | 18 |
| 294 | Sn 95 | −0.0106 −0.0056 −0.0160 | 1.50 | 6.110 | 17 |
| 295 | Sn 97 | −0.0097 0.0175 −0.0000 | 1.84 | 10.728 | 29 |
| 296 | Sn 97 | −0.0014 −0.0109 0.0167 | 1.76 | 7.260 | 16 |
| 297 | Sn 97 | −0.0106 −0.0056 −0.0160 | 1.61 | 9.362 | 20 |
| 298 | Sn 99 | −0.0097 0.0175 −0.0000 | 2.63 | 13.042 | 26 |
| 299 | Sn 99 | −0.0014 −0.0109 0.0167 | 1.54 | 9.339 | 22 |
| 300 | Sn 99 | −0.0106 −0.0056 −0.0160 | 2.57 | 10.603 | 16 |

## The run that the report quotes

```
DAV:  10    -0.896406470328E+03    0.44101E-04   -0.85295E-04  1840   0.268E-01    0.393E-02
DAV:  11    -0.896406197699E+03    0.27263E-03   -0.27069E-04  1312   0.273E-01    0.124E-02
DAV:  12    -0.896406089559E+03    0.10814E-03   -0.24622E-04  1752   0.107E-01    0.106E-02
DAV:  13    -0.896406091337E+03   -0.17785E-05   -0.49768E-05  1440   0.498E-02    0.829E-03
DAV:  14    -0.896406109004E+03   -0.17667E-04   -0.23769E-06   736   0.473E-02    0.355E-03
DAV:  15    -0.896406092570E+03    0.16435E-04   -0.37438E-06   720   0.205E-02    0.230E-03
DAV:  16    -0.896406090453E+03    0.21170E-05   -0.38561E-06   688   0.290E-02
   1 F= -.89640609E+03 E0= -.89640609E+03  d E =-.606165E-13
```

```
  FREE ENERGIE OF THE ION-ELECTRON SYSTEM (eV)
  ---------------------------------------------------
  free  energy   TOTEN  =      -896.40609045 eV

  energy  without entropy=     -896.40609045  energy(sigma->0) =     -896.40609045
 POSITION                                       TOTAL-FORCE (eV/Angst)
 -----------------------------------------------------------------------------------
     11.24897     -2.96628      3.09149         0.015109      0.006266      0.010031
      4.78882     -2.94944      3.10277         0.022054      0.000420      0.009945
      8.76387     -1.75167      8.13690         0.000312     -0.000039     -0.003524
      3.16369      4.75957     -1.76563         0.005910      0.004291      0.003070
      8.40298     -2.87613      4.94995        -0.012157      0.123405     -0.029740
      2.80280      3.63511     -4.95257        -0.016166      0.013612     -0.011751
      8.03363      2.74164     -2.70869        -0.035388      0.048682      0.039340
      1.57349      2.75849     -2.69741         0.006811     -0.009762     -0.007162
      6.00720      5.36691      1.07113        -0.001056      0.003890      0.002255
      5.06806     -4.57885      1.08663        -0.004170      0.004450      0.005443
      5.12199     -5.58930     -1.33185         0.001251     -0.000081     -0.002090
      6.06113      4.35646     -1.34736         0.005896     -0.005760     -0.004792
      9.73595     -5.49236      3.39308         0.010949      0.001517     -0.008647
      4.13577      1.01888     -6.50945         0.002914      0.001157      0.004041
      7.16679     -6.10937      0.43480        -0.001417      0.003590      0.002091
      8.10593      3.83638      0.41929        -0.000017      0.002341      0.000038
      8.23592     -7.76309      2.70574        -0.000927     -0.003644     -0.000156
      9.17506      2.18266      2.69024        -0.000168      0.000023      0.003254
      9.19136      1.04661     -0.29495        -0.003780      0.007461     -0.003433
      2.73122      1.06346     -0.28367        -0.001241      0.002681     -0.005057
      4.85040      0.73550      1.57462         0.003388      0.001411      0.002381
     11.31055      0.71865      1.56334         0.000667      0.002647      0.003998
      6.26283      3.04194      2.35236         0.007268     -0.002846     -0.000215
      6.18366     -0.40941     -7.54594         0.002983      0.002187      0.002056
      5.26611     -2.88820     -2.65464         0.001336      0.006780      0.000924
      6.20525      7.05755     -2.67015         0.003139     -0.002161      0.002991
      8.85814     -4.14028      1.18931         0.000805     -0.001659      0.001162
      3.25796      2.37096     -8.71322         0.001550     -0.003938      0.001360
      4.14118      3.30230      0.53741         0.003421     -0.002354     -0.002674
     10.60132      3.28545      0.52613         0.001131     -0.000523      0.000589
      0.95160     -0.78629     -1.10244         0.003451     -0.000690      0.000554
      7.41174     -0.80314     -1.11372        -0.002169      0.000770      0.001388
      9.41217     -1.25328      0.87751        -0.000241      0.001215      0.007869
      2.95203     -1.23643      0.88879         0.001722     -0.000943      0.005934
      9.35127     -0.22520      5.95524         0.000848     -0.001594     -0.004586
      3.75109      6.28604     -3.94729         0.004474     -0.001019     -0.003468
      5.35850     -8.09225     -0.53644         0.002727      0.002809     -0.000639
      6.29764      1.85350     -0.55194         0.003793      0.004002     -0.007256
      3.16908     -2.83218     -0.94750         0.003449      0.001398     -0.002213
      9.62922     -2.84902     -0.95878         0.003503      0.001130     -0.000072
      7.10409     -4.99899      3.06681        -0.017145      0.012008     -0.006956
      8.04323      4.94676      3.05131         0.001187      0.000266      0.005457
     11.05322     -2.26204      6.08389        -0.008707     -0.000849     -0.010199
      5.45304      4.24920     -3.81864         0.001947     -0.007515     -0.005119
      4.75850     -0.45574     -1.14354        -0.001538      0.003737     -0.004128
     11.21864     -0.47258     -1.15482         0.000140      0.003999     -0.001090
      4.67155      1.76474      4.60399         0.002705     -0.004717     -0.006913
      4.59237     -1.68662     -5.29431        -0.003546     -0.002020     -0.004607
      9.67872     -1.05727     -3.08703        -0.007799     -0.009548      0.001020
      3.21857     -1.04042     -3.07575        -0.016531     -0.008864      0.003477
      9.90464     -4.47404      7.39205         0.005232      0.018188      0.015698
      4.30447      2.03720     -2.51048         0.005848      0.006246      0.002764
      6.64622      8.20705      0.87194        -0.007379     -0.000247     -0.000047
      5.70708     -1.73871      0.88744        -0.004998     -0.001100      0.004168
      5.82648     -4.04409     -6.05702         0.001338     -0.010659     -0.000552
      5.90566     -0.59273      3.84128         0.003759     -0.012099     -0.000539
      6.57455      5.18566      5.24801         0.005506      0.003965     -0.005889
      6.49537      1.73431     -4.65029        -0.027242      0.025600     -0.004030
      9.46094     -0.36546      3.42076        -0.001399     -0.008635      0.004780
      3.86076      6.14578     -6.48177         0.000610     -0.007598      0.001284
      7.29399     -1.79263     -5.22078        -0.012561     -0.019714      0.003378
      7.37316      1.65873      4.67752        -0.004290     -0.019255      0.003116
      7.37521      0.38614      1.68382         0.002923     -0.006055      0.003154
      7.29603     -3.06521     -8.21448         0.002371     -0.005721      0.002268
      8.47431     -5.96132      2.00775         0.008657     -0.000089      0.014329
      9.41345      3.98443      1.99225         0.002739      0.000184      0.000262
      6.09202      3.51911      0.44399        -0.003834      0.003087      0.006233
      5.15288     -6.42664      0.45949         0.001423     -0.000202     -0.000111
      9.36259      0.54780      1.64746         0.002493      0.001180     -0.004932
      2.90245      0.56465      1.65874         0.000279      0.004311      0.000081
      2.85708     -0.81617     -1.10458        -0.004097      0.000085      0.001746
      9.31722     -0.83301     -1.11586        -0.000334      0.001438     -0.012299
      6.13674      0.05044      0.14298         0.002091      0.000578     -0.001387
     12.59688      0.03360      0.13170         0.000822      0.001904     -0.003317
      6.08479      1.26101      3.16088        -0.012336      0.006009     -0.013506
      6.00561     -2.19034     -6.73743        -0.003914      0.001214     -0.014215
      9.39222      2.83384     -1.17772         0.013639     -0.005208      0.004918
      2.93207      2.85068     -1.16645        -0.005448      0.003504     -0.000945
      3.91813     -4.31459     -2.33422         0.008849      0.003036      0.006344
      4.85727      5.63116     -2.34972         0.000050      0.009329      0.004730
     10.48687     -2.89292      1.23612        -0.001972     -0.005171     -0.009533
      4.02672     -2.87608      1.24740        -0.003136     -0.003382     -0.009746
      9.24096      1.29891      4.67041         0.012049      0.008703      0.011239
      9.16178     -2.15245     -5.22789         0.012985      0.019112      0.016745
     11.72836     -3.90759      7.28231        -0.009414     -0.001779      0.002319
      6.12818      2.60365     -2.62021        -0.026180      0.008787      0.017992
      6.05841      4.99435      3.27896        -0.021318     -0.016696     -0.005782
      5.97923      1.54299     -6.61934        -0.008044     -0.016839     -0.024180
     10.08003     -2.10496      4.34913         0.012145     -0.001932     -0.005962
      4.47986      4.40628     -5.55340        -0.011233     -0.002318     -0.001499
      5.49224      2.54769      6.61649        -0.021467      0.007651     -0.002171
      5.41307     -0.90366     -3.28181         0.000909     -0.005307      0.001370
      8.51116      6.06461     -0.56053        -0.001484      0.003006     -0.000281
      7.57202     -3.88114     -0.54503         0.002663     -0.002250     -0.005490
      7.96088     -4.85799      5.52844         0.104432     -0.274079     -0.016646
      2.37040      1.63575     -4.37408         0.007616      0.002767      0.007567
      6.77747     -2.21280      2.80106        -0.013915      0.011871     -0.030168
      1.17729      4.29844     -7.10147        -0.003445      0.004245     -0.012982
      7.41967     -1.68022      6.38156        -0.007111      0.066798      0.042698
      7.34050     -5.13158     -3.51674         0.002449      0.005917      0.022844
 -----------------------------------------------------------------------------------
    total drift:                               -0.041425      0.019937      0.004061
```

## Frequencies at the wave vectors that the supercell holds, in THz

(0.500, 0.500, 0.500): 0.55 1.29 1.49 1.60 1.63 1.74 1.93 2.05 2.17 2.23 2.31 2.44 2.50 2.73 2.76 2.82 2.89 2.93 3.05 3.13 3.29 3.31 3.38 3.45 3.48 3.59 3.71 3.78 3.81 3.94 3.94 3.98 4.09 4.12 4.20 4.25 4.35 4.45 4.57 4.58 4.67 4.72 4.74 4.85 4.88 4.95 5.04 5.06 5.14 5.21 5.28 5.31 5.41 5.46 5.52 5.56 5.76 5.81 5.88 5.99 6.14 6.15 6.28 6.35 6.41 6.47 6.58 6.67 6.75 6.88 6.91 7.04 7.11 7.19 7.26 7.34 7.43 7.50 7.59 7.82 7.91 7.93 8.02 8.07 8.23 8.25 8.34 8.47 8.56 8.61 8.71 8.75 8.96 9.05 9.12 9.27 9.33 9.37 9.52 9.53 9.69 9.80 9.87 10.08 10.20 10.35 10.56 10.63 10.74 11.03 11.15 11.23 11.42 11.56 11.61 11.77 11.80 11.92 12.08 12.31 12.50 12.55 12.82 12.90 13.02 13.24 13.37 13.39 13.64 13.86 14.03 14.08 14.35 14.48 14.55 14.83 14.96 15.15 15.17 15.42 15.49 15.71 15.88 16.18 16.34 16.63 17.05 17.52 18.06 18.22
